# A search for the first reaction for S36: Ca9Ge4Kr5O27

Its self-consistent runs, the preliminary ones and those for corrections included. Energies and band edges depend on the program, functional, cutoff and k-points. VASP's pressures are less well converged than its energies
| Program | Functional | Cutoff (eV) | Cell | Å³/atom | k-points | Energy (eV) | Pressure (GPa) | Largest force (eV/Å) |
| --- | --- | --- | --- | --- | --- | --- | --- | --- |
| VASP | r2scan+rvv10 (spin) | 500 | Kr1 | 54.180 | 10 | −12.25009 |  | 0.0000 |
| VASP | r2scan+rvv10 | 600 | Kr1 | 43.948 | 8 | −12.26889 | 0.001 | 0.0000 |
| VASP | r2scan+rvv10 | 600 | Kr1 | 44.009 | 8 | −12.26890 | 0.000 | 0.0000 |
| VASP | r2scan+rvv10 | 600 | Kr1 | 44.009 | 22 | −12.26941 | −0.014 | 0.0000 |
| VASP | r2scan+rvv10 (spin) | 500 | O8 | 12.975 | 12 | −45.84282 |  | 0.6843 |
| VASP | r2scan+rvv10 (spin) | 600 | O8 | 16.455 | 12 | −46.56322 | 0.073 | 0.0369 |
| VASP | r2scan+rvv10 (spin) | 600 | O8 | 16.382 | 9 | −46.56355 | 0.006 | 0.0039 |
| VASP | r2scan+rvv10 | 500 | O8 | 16.382 | 9 | −40.87446 |  | 0.2175 |
| VASP | r2scan+rvv10 (spin) | 500 | O8 | 16.382 | 9 | −46.54379 |  | 0.1064 |
| VASP | r2scan+rvv10 (spin) | 500 | O8 | 16.382 | 9 | −46.54180 |  | 0.0977 |
| VASP | r2scan+rvv10 (spin) | 500 | O16 | 16.382 | 9 | −93.07050 |  | 0.0945 |
| VASP | r2scan+rvv10 (spin) | 500 | O16 | 16.382 | 10 | −93.08611 |  | 0.0901 |
| VASP | r2scan+rvv10 (spin) | 600 | O8 | 16.382 | 26 | −46.56329 | −0.103 | 0.0045 |
| VASP | r2scan+rvv10 (spin) | 500 | O8 | 12.975 | 24 | −45.84319 |  | 0.6848 |
| VASP | r2scan+rvv10 (spin) | 500 | O8 | 12.975 | 24 | −46.15198 |  | 0.6853 |
| VASP | r2scan+rvv10 (spin) | 500 | O16 | 12.975 | 22 | −92.15458 |  | 0.7489 |
| VASP | r2scan+rvv10 (spin) | 500 | Ca2O4 | 12.325 | 21 | −59.79426 |  | 0.1237 |
| VASP | r2scan+rvv10 | 600 | Ca2O4 | 12.144 | 18 | −59.81788 | 0.023 | 0.0125 |
| VASP | r2scan+rvv10 | 600 | Ca2O4 | 12.144 | 95 | −59.81779 | 0.030 | 0.0126 |
| VASP | r2scan+rvv10 (spin) | 500 | Ca8Ge4O16 | 14.464 | 6 | −319.04652 |  | 0.2041 |
| VASP | r2scan+rvv10 | 600 | Ca8Ge4O16 | 14.283 | 5 | −319.14020 | 0.009 | 0.0185 |
| VASP | r2scan+rvv10 | 600 | Ca8Ge4O16 | 14.283 | 16 | −319.14242 | −0.001 | 0.0193 |
| VASP | r2scan+rvv10 (spin) | 500 | Ca2Au4O8 | 13.054 | 6 | −284.96623 |  | 0.0397 |
| VASP | r2scan+rvv10 | 600 | Ca2Au4O8 | 12.790 | 5 | −285.01694 | 0.095 | 0.0088 |
| VASP | r2scan+rvv10 | 600 | Ca2Au4O8 | 12.790 | 21 | −285.01717 | 0.064 | 0.0092 |
| VASP | r2scan+rvv10 (spin) | 500 | Ca16Ge16O48 | 12.122 | 3 | −885.85436 |  | 0.2712 |
| VASP | r2scan+rvv10 | 600 | Ca16Ge16O48 | 12.010 | 3 | −886.05666 | 0.023 | 0.0239 |
| VASP | r2scan+rvv10 | 600 | Ca16Ge16O48 | 12.010 | 6 | −886.06677 | −0.001 | 0.0235 |
